# Optical properties: SrCuHg3Au2I12, polymorph S708

The nominal charges in SrCuHg3Au2I12 are Sr +2, Cu +2, Hg +2, Au +1 and I -1.

Optical properties of SrCuHg3Au2I12 in polymorph S708
Structure: S708 (P1), 38 atoms
Method: independent electrons in r²SCAN+rVV10, shifted by 0.63 eV to HSE06's gap
Left out: excitons, local fields (not in the ±; a field response has them), transitions that need a phonon, spin–orbit coupling in the spectrum, bands over 25 eV up


VASP, static dielectric tensor before the shift
     E(ev)        X           Y           Z          XY          YZ          ZX
    0.000000    6.739540    7.103642    5.337587   -0.219735    0.859991   -0.451847

VASP, HSE06's levels at the band edges (eV)
 k-point     1 :       0.0000    0.0000    0.0000
  band No.  band energies     occupation
    202       1.6831      2.00000
    203       1.9614      2.00000
    204       2.9926      0.00000
    205       4.1587      0.00000
 k-point     4 :       0.5000    0.5000    0.0000
  band No.  band energies     occupation
    202       1.5873      2.00000
    203       1.7869      2.00000
    204       2.8211      0.00000
    205       4.4346      0.00000

Direct transitions in r²SCAN+rVV10, with oscillator strengths f along x, y, z
lowest: 0.344 eV at (0, 0, 0.5), (Cu d 49% and I p 41%) → (I p 61% and Au d 34%), f = 0.0347, 0.0309, 0.0073
lowest with f ≥ 0.05: 0.552 eV at (0.333, 0.5, 0), (Cu d 50%, I p 35% and Au d 11%) → (I p 60% and Au d 33%), f = 0.0169, 0.0769, 0.0131

First and highest prominent peaks of the mean ε₂ below 11 eV
1.24 eV: 1.02, Cu d → I p 30% and I p → I p 21%
5.94 eV: 6.40, I p → I p 14% and I p → Hg p 11%

Colour of daylight after 10 µm (CIELAB)
after the shift: L* 0, a* 0, b* 0
with no shift: L* 0, a* 0, b* 0

Values (± is the change between k-meshes, and at least the last digit; the spectrum's two meshes share their count along a₂ and a₃)
Gap in r²SCAN+rVV10 (eV): 0.23
Gap in HSE06 (eV): 0.86 ± 0.02
Least direct gap after the shift (eV): 0.97 ± 0.02
Gap in HSE06 with r²SCAN's spin–orbit change (eV): 0.86 ± 0.02
Mean electronic permittivity after the shift: 5.48 ± 0.03
Most that the missing bands could add to it, by the sum rule: 0.18
Mean permittivity with no shift: 6.39
Mean index at 1550 nm: 2.422 ± 0.015
Birefringence at 1550 nm without local fields: 0.484 ± 0.003
Energy at which absorption first reaches 1 per µm (eV): 0.97 ± 0.02
Absorption 0.5 eV above the least direct gap (1/µm): 2.1 ± 0.3
Exciton's radius in the hydrogen model (Å): 1.7 (under the model's least radius, 8; binding: no value)
Ideal solar efficiency of a 500 nm film (%): 20.2 ± 0.3
Solar limit of a perfect absorber with the same gap (%): 27.6 ± 1.0

Not in the ±: the search for the band edges left out the ground state's mesh and the spectrum's coarser one. With them r²SCAN+rVV10's gap is 0.20 eV, not 0.23 (13% narrower). HSE06's points include those edges, so its gap doesn't change, but the shift to it would be 0.66 eV. The spectra and the other values, such as the onset, the colour and any mean, solar efficiency or gap with spin–orbit coupling, keep the first edges

VASP, r²SCAN+rVV10's band edges on each set of k-points (eV; the other values and the pictures go by the last two sets alone)
| k-points | Valence top | Conduction bottom | Gap | Least direct gap |
| --- | --- | --- | --- | --- |
| the ground state's 3×2×2 | 2.469 at (0, 0, 0) | 2.702 at (0.333, 0.5, 0) | 0.233 | 0.345 at (0, 0, 0.5) |
| the spectrum's coarser 2×2×2 | 2.470 at (0, 0, 0) | 2.672 at (0.5, 0.5, 0) | 0.202 | 0.344 at (0, 0, 0.5) |
| its finer 3×2×2 | 2.470 at (0, 0, 0) | 2.702 at (0.333, 0.5, 0) | 0.233 | 0.344 at (0, 0, 0.5) |
| its further single points | 2.470 at (0, 0, 0) | 2.702 at (0.333, 0.5, 0) | 0.233 | 0.344 at (0, 0, 0.5) |
| all together | 2.470 | 2.672 | 0.202 | 0.344 |



Wall time and hardware
Rough PBE steps, only to start the orbitals (for the spectrum), in VASP at 600 eV, 38 atoms of S708 (P1), 8 k-points, 240 bands: 395 s on 60 CPU cores (Intel(R) Xeon(R) Processor)
r²SCAN+rVV10, self-consistent (for the spectrum), in VASP at 600 eV, 38 atoms of S708 (P1), 8 k-points, 240 bands: 918 s on 60 CPU cores (Intel(R) Xeon(R) Processor)
r²SCAN+rVV10, dielectric function at the held density (for the spectrum; 2 runs of its k-mesh series together), in VASP at 600 eV, 38 atoms of S708 (P1), 8 k-points, 660 bands: 1001 s on 60 CPU cores (Intel(R) Xeon(R) Processor)
r²SCAN+rVV10, dipoles at single k-points at the held density (for the spectrum), in VASP at 600 eV, 38 atoms of S708 (P1), 3 k-points, 300 bands: 246 s on 60 CPU cores (Intel(R) Xeon(R) Processor)
Rough PBE steps, only to start the orbitals (for HSE06's gap), in VASP at 500 eV, 38 atoms of S708 (P1), 4 k-points, 240 bands: 247 s on 30 CPU cores (AMD EPYC)
r²SCAN, self-consistent (for HSE06's gap), in VASP at 500 eV, 38 atoms of S708 (P1), 4 k-points, 240 bands: 501 s on 30 CPU cores (AMD EPYC)
r²SCAN, continued with the band edges' points (for HSE06's gap), in VASP at 500 eV, 38 atoms of S708 (P1), 5 k-points, 240 bands: 228 s on 30 CPU cores (AMD EPYC)
HSE06, self-consistent from converged r²SCAN orbitals (for HSE06's gap), in VASP at 500 eV, 38 atoms of S708 (P1), 5 k-points, 220 bands: 2333 s on 30 CPU cores (AMD EPYC)
Rough PBE steps, only to start the orbitals (for the error bar of HSE06's gap), in VASP at 500 eV, 38 atoms of S708 (P1), 2 k-points, 240 bands: 139 s on 30 CPU cores (AMD EPYC)
r²SCAN, self-consistent (for the error bar of HSE06's gap), in VASP at 500 eV, 38 atoms of S708 (P1), 2 k-points, 240 bands: 247 s on 30 CPU cores (AMD EPYC)
r²SCAN, continued with the band edges' points (for the error bar of HSE06's gap), in VASP at 500 eV, 38 atoms of S708 (P1), 3 k-points, 240 bands: 160 s on 30 CPU cores (AMD EPYC)
HSE06, self-consistent from converged r²SCAN orbitals (for the error bar of HSE06's gap), in VASP at 500 eV, 38 atoms of S708 (P1), 3 k-points, 220 bands: 696 s on 30 CPU cores (AMD EPYC)
Rough PBE steps, only to start the orbitals (for the spin–orbit change), in VASP at 500 eV, 38 atoms of S708 (P1), 2 k-points, 240 bands: 215 s on 60 CPU cores (Intel(R) Xeon(R) Processor)
r²SCAN, self-consistent (for the spin–orbit change), in VASP at 500 eV, 38 atoms of S708 (P1), 2 k-points, 240 bands: 147 s on 60 CPU cores (Intel(R) Xeon(R) Processor)
r²SCAN, continued with the band edges' points (for the spin–orbit change), in VASP at 500 eV, 38 atoms of S708 (P1), 3 k-points, 240 bands: 127 s on 60 CPU cores (Intel(R) Xeon(R) Processor)
Rough PBE steps, only to start the orbitals of spinors (for the spin–orbit change), in VASP at 500 eV, 38 atoms of S708 (P1), 2 k-points, 480 bands: 285 s on 60 CPU cores (Intel(R) Xeon(R) Processor)
r²SCAN with spin–orbit coupling, self-consistent (for the spin–orbit change), in VASP at 500 eV, 38 atoms of S708 (P1), 2 k-points, 480 bands: 487 s on 60 CPU cores (Intel(R) Xeon(R) Processor)
r²SCAN with spin–orbit coupling, continued with the band edges' points (for the spin–orbit change), in VASP at 500 eV, 38 atoms of S708 (P1), 3 k-points, 480 bands: 541 s on 60 CPU cores (Intel(R) Xeon(R) Processor)

Further known sources of error: the limited number of empty bands; the electrons' incomplete convergence.
